# A pull to the peak of the stress for F2-2: Zn3Ga8Co

Its self-consistent runs, the preliminary ones and those for corrections included. Energies and band edges depend on the cutoff and k-points, and different programs and functionals share no zero
| Program | Functional | Cutoff (eV) | Cell | Å³/atom | k-points | Energy (eV) | Pressure (GPa) | Largest force (eV/Å) |
| --- | --- | --- | --- | --- | --- | --- | --- | --- |
| Our DFT code | r2scan+rvv10 | 500 | Co2Zn6Ga16 | 16.287 | 56 | −90835.39128 | −0.002 | 0.0023 |
| Our DFT code | r2scan+rvv10 | 500 | Co2Zn6Ga16 | 16.287 | 127 | −90835.39711 | 0.003 | 0.0376 |
| Our DFT code | r2scan+rvv10 | 500 | Co2Zn6Ga16 | 16.358 | 99 | −90835.39204 | −0.431 | 0.0020 |
| Our DFT code | r2scan+rvv10 | 500 | Co2Zn6Ga16 | 16.522 | 99 | −90835.37369 | −1.271 | 0.0011 |
| Our DFT code | r2scan+rvv10 | 500 | Co2Zn6Ga16 | 16.522 | 99 | −90835.37507 | −1.207 | 0.0020 |
| Our DFT code | r2scan+rvv10 | 500 | Co2Zn6Ga16 | 16.357 | 99 | −90835.38410 | −0.416 | 0.0009 |
| Our DFT code | r2scan+rvv10 | 500 | Co2Zn6Ga16 | 16.357 | 99 | −90835.38549 | −0.323 | 0.0020 |
| Our DFT code | r2scan+rvv10 | 500 | Co2Zn6Ga16 | 16.357 | 99 | −90835.38297 | −0.444 | 0.0011 |
| Our DFT code | r2scan+rvv10 | 500 | Co2Zn6Ga16 | 16.354 | 99 | −90835.39253 | −0.395 | 0.0008 |
| Our DFT code | r2scan+rvv10 | 500 | Co2Zn6Ga16 | 16.544 | 99 | −90835.19178 | −1.258 | 0.0024 |
| Our DFT code | r2scan+rvv10 | 500 | Co2Zn6Ga16 | 16.550 | 99 | −90835.19904 | −1.254 | 0.0017 |
| Our DFT code | r2scan+rvv10 | 500 | Co2Zn6Ga16 | 16.545 | 99 | −90835.19971 | −1.206 | 0.0015 |
| Our DFT code | r2scan+rvv10 | 500 | Co2Zn6Ga16 | 16.776 | 99 | −90834.85451 | −1.401 | 0.0043 |
| Our DFT code | r2scan+rvv10 | 500 | Co2Zn6Ga16 | 16.710 | 99 | −90834.90432 | −0.702 | 0.0060 |
| Our DFT code | r2scan+rvv10 | 500 | Co2Zn6Ga16 | 16.708 | 99 | −90834.91077 | −0.615 | 0.0037 |
| Our DFT code | r2scan+rvv10 | 500 | Co2Zn6Ga16 | 16.720 | 99 | −90834.91153 | −0.653 | 0.0082 |
| Our DFT code | r2scan+rvv10 | 500 | Co2Zn6Ga16 | 16.725 | 99 | −90834.91158 | −0.675 | 0.0088 |
| Our DFT code | r2scan+rvv10 | 500 | Co2Zn6Ga16 | 16.452 | 99 | −90835.31833 | −0.874 | 0.0017 |
| Our DFT code | r2scan+rvv10 | 500 | Co2Zn6Ga16 | 16.459 | 99 | −90835.31900 | −0.914 | 0.0017 |
| Our DFT code | r2scan+rvv10 | 500 | Co2Zn6Ga16 | 16.665 | 99 | −90835.02464 | −1.395 | 0.0078 |
| Our DFT code | r2scan+rvv10 | 500 | Co2Zn6Ga16 | 16.637 | 99 | −90835.03171 | −1.202 | 0.0091 |
| Our DFT code | r2scan+rvv10 | 500 | Co2Zn6Ga16 | 16.616 | 99 | −90835.03344 | −1.091 | 0.0064 |
| Our DFT code | r2scan+rvv10 | 500 | Co2Zn6Ga16 | 16.624 | 99 | −90835.03360 | −1.122 | 0.0110 |
| Our DFT code | r2scan+rvv10 | 500 | Co2Zn6Ga16 | 16.503 | 99 | −90835.26299 | −1.087 | 0.0024 |
| Our DFT code | r2scan+rvv10 | 500 | Co2Zn6Ga16 | 16.506 | 99 | −90835.26318 | −1.107 | 0.0012 |
| Our DFT code | r2scan+rvv10 | 500 | Co2Zn6Ga16 | 16.586 | 99 | −90835.11433 | −1.160 | 0.0102 |
| Our DFT code | r2scan+rvv10 | 500 | Co2Zn6Ga16 | 16.586 | 99 | −90835.11520 | −1.179 | 0.0076 |
| Our DFT code | r2scan+rvv10 | 500 | Co2Zn6Ga16 | 16.587 | 99 | −90835.11530 | −1.174 | 0.0081 |
